# Phonons of HgO in DFT: YScAl16Hg2O28

Calculated with VASP (r²SCAN+rVV10) and phonopy.

## The displacements

| Run | Atom | Displacement (Å) | Energy above the undisplaced cell (meV) | Restoring force over displacement (eV/Å²) | Electronic steps |
| --- | --- | --- | --- | --- | --- |
| 1 | O 1 | 0.0103 −0.0171 0.0000 | 1.28 | 6.330 | 10 |
| 2 | O 1 | −0.0106 0.0000 −0.0169 | 3.56 | 13.046 | 10 |
| 3 | Hg 49 | 0.0103 −0.0171 0.0000 | 1.88 | 8.782 | 10 |
| 4 | Hg 49 | −0.0106 0.0000 −0.0169 | 5.33 | 26.852 | 10 |
| 5 | O 1 | −0.0103 0.0171 0.0000 | 1.41 | 6.345 | 10 |
| 6 | O 1 | 0.0106 0.0000 0.0169 | 1.45 | 12.036 | 10 |
| 7 | Hg 49 | −0.0103 0.0171 0.0000 | 1.79 | 8.805 | 10 |
| 8 | Hg 49 | 0.0106 0.0000 0.0169 | 5.40 | 26.890 | 10 |

## The run that the report quotes

```
DAV:   4    -0.265705121882E+04    0.68061E-03   -0.15896E-02  2168   0.468E-01    0.376E-01
DAV:   5    -0.265705083362E+04    0.38520E-03   -0.26217E-03  1992   0.241E-01    0.180E-01
DAV:   6    -0.265705094841E+04   -0.11479E-03   -0.63016E-04  2032   0.614E-02    0.626E-02
DAV:   7    -0.265705095028E+04   -0.18736E-05   -0.71278E-05  1920   0.383E-02    0.254E-02
DAV:   8    -0.265705096727E+04   -0.16982E-04   -0.16897E-05  1272   0.109E-02    0.834E-03
DAV:   9    -0.265705097674E+04   -0.94736E-05   -0.24152E-06   896   0.704E-03    0.355E-03
DAV:  10    -0.265705097605E+04    0.69238E-06   -0.13422E-06   856   0.406E-03
   1 F= -.26570510E+04 E0= -.26570510E+04  d E =-.315386E-33
```

```
  FREE ENERGIE OF THE ION-ELECTRON SYSTEM (eV)
  ---------------------------------------------------
  free  energy   TOTEN  =     -2657.05097605 eV

  energy  without entropy=    -2657.05097605  energy(sigma->0) =    -2657.05097605
 POSITION                                       TOTAL-FORCE (eV/Angst)
 -----------------------------------------------------------------------------------
      4.22715     -1.37512    -12.03279         0.009960      0.000180      0.057162
      4.22715     -1.37512    -15.55653         0.006677      0.000915      0.053336
     -2.41352     -1.37512     -8.50904         0.004632      0.000066      0.054140
     -2.41352     -1.37512    -12.03279         0.004480     -0.000228      0.054709
     -2.41352     -1.37512    -15.55653         0.005712     -0.000133      0.053583
      4.22715     -1.37512     -8.50904         0.009529     -0.002245      0.052614
      4.22715     -6.87559    -12.03279         0.009960     -0.000180      0.057162
      4.22715     -6.87559    -15.55653         0.006677     -0.000915      0.053336
      4.22715     -6.87559    -19.08027         0.004632     -0.000066      0.054140
      4.22715     -6.87559     -1.46156         0.004480      0.000228      0.054709
      4.22715     -6.87559     -4.98530         0.005712      0.000133      0.053583
      4.22715     -6.87559     -8.50904         0.009529      0.002245      0.052614
      2.41352     -4.12536    -12.63341         0.181489      0.000000      0.099137
      2.41352     -4.12536    -16.15715        -0.007146      0.000000     -0.057391
      2.41352     -4.12536    -19.68089        -0.010238      0.000000     -0.056356
      2.41352     -4.12536     -2.06218        -0.013763      0.000000     -0.050886
      2.41352     -4.12536     -5.58592        -0.005162      0.000000     -0.054597
      2.41352     -4.12536     -9.10967        -0.003213      0.000000     -0.052000
      2.41352     -9.62583    -12.63341        -0.006448     -0.001686     -0.053572
      9.05418     -9.62583     -5.58592        -0.006107     -0.000366     -0.054857
      9.05418     -9.62583     -9.10967        -0.005951      0.000083     -0.054330
      9.05418     -9.62583    -12.63341        -0.006448      0.001686     -0.053572
      2.41352     -9.62583     -5.58592        -0.006107      0.000366     -0.054857
      2.41352     -9.62583     -9.10967        -0.005951     -0.000083     -0.054330
      5.73385     -4.12536    -13.79466        -0.002130      0.000000      0.056182
     -0.90682     -4.12536     -6.74717        -0.005393      0.000000      0.053931
     -0.90682     -4.12536    -10.27092        -0.013115      0.000000      0.057703
     -0.90682     -4.12536    -13.79466        -0.010242      0.000000      0.052501
      5.73385     -4.12536     -6.74717        -0.007220      0.000000      0.051355
      5.73385     -4.12536    -10.27092         0.204665      0.000000      0.224276
      5.73385     -9.62583    -13.79466        -0.006195      0.000266      0.054326
      5.73385     -9.62583    -17.31840        -0.006191     -0.000339      0.053813
      5.73385     -9.62583    -20.84214        -0.005791     -0.001561      0.055132
      5.73385     -9.62583     -3.22343        -0.006195     -0.000266      0.054326
      5.73385     -9.62583     -6.74717        -0.006191      0.000339      0.053813
      5.73385     -9.62583    -10.27092        -0.005791      0.001561      0.055132
      0.90682     -1.37512    -10.87154         0.006171      0.003383     -0.051571
      0.90682     -1.37512    -14.39528         0.003376      0.001669     -0.056292
      0.90682     -1.37512    -17.91902         0.005218     -0.000528     -0.055725
      0.90682     -1.37512     -0.30031         0.002459     -0.004741     -0.053831
      0.90682     -1.37512     -3.82405         0.007158      0.000017     -0.054232
      0.90682     -1.37512     -7.34779         0.006926     -0.000129     -0.054578
      0.90682     -6.87559    -10.87154         0.006171     -0.003383     -0.051571
      0.90682     -6.87559    -14.39528         0.003376     -0.001669     -0.056292
      7.54748     -6.87559     -7.34779         0.005218      0.000528     -0.055725
      7.54748     -6.87559    -10.87154         0.002459      0.004741     -0.053831
      7.54748     -6.87559    -14.39528         0.007158     -0.000017     -0.054232
      0.90682     -6.87559     -7.34779         0.006926      0.000129     -0.054578
      4.09058     -4.12536    -11.43874        -0.450713      0.000000     -0.353567
      4.07995     -4.12536    -14.97942        -0.006570      0.000000      0.016726
      4.07995     -4.12536    -18.50316        -0.002607      0.000000      0.002298
     -2.56072     -4.12536    -11.45567         0.001837      0.000000      0.004840
      4.07995     -4.12536     -4.40819        -0.002845      0.000000      0.002462
      4.07995     -4.12536     -7.93193        -0.006939      0.000000      0.017277
      4.07995     -9.62583    -11.45567        -0.004673      0.000708      0.000589
      4.07995     -9.62583    -14.97942        -0.004313      0.000593      0.001840
     10.72061     -9.62583     -7.93193        -0.004349      0.000832      0.001812
     10.72061     -9.62583    -11.45567        -0.004673     -0.000708      0.000589
      4.07995     -9.62583     -4.40819        -0.004313     -0.000593      0.001840
      4.07995     -9.62583     -7.93193        -0.004349     -0.000832      0.001812
      2.56072     -1.37512    -13.21052         0.007205     -0.014481      0.003211
      2.56072     -1.37512    -16.73426         0.005185     -0.000473      0.000185
     -4.07995     -1.37512     -9.68678         0.007183      0.000327      0.000333
     -4.07995     -1.37512    -13.21052         0.005068      0.001282     -0.002119
      2.56072     -1.37512     -6.16304         0.003872      0.000431     -0.000661
      2.56072     -1.37512     -9.68678        -0.000256      0.001590     -0.004654
      2.56072     -6.87559    -13.21052         0.007205      0.014481      0.003211
      2.56072     -6.87559    -16.73426         0.005185      0.000473      0.000185
      9.20139     -6.87559     -9.68678         0.007183     -0.000327      0.000333
      2.56072     -6.87559     -2.63929         0.005068     -0.001282     -0.002119
      2.56072     -6.87559     -6.16304         0.003872     -0.000431     -0.000661
      2.56072     -6.87559     -9.68678        -0.000256     -0.001590     -0.004654
      0.75961     -4.12536    -11.44865         0.021538      0.000000     -0.017373
      0.75961     -4.12536    -14.97239        -0.000597      0.000000      0.003486
      7.40028     -4.12536     -7.92491        -0.000648      0.000000      0.003668
      7.40028     -4.12536    -11.44865         0.023859      0.000000     -0.015948
      0.75961     -4.12536     -4.40116        -0.008316      0.000000     -0.001430
      0.75961     -4.12536     -7.92491        -0.008054      0.000000     -0.001273
      0.75961     -9.62583    -11.44865        -0.004227      0.001529     -0.002092
      7.40028     -9.62583     -4.40116        -0.004656      0.000778     -0.000911
      7.40028     -9.62583     -7.92491        -0.004616     -0.000427     -0.000884
      7.40028     -9.62583    -11.44865        -0.004227     -0.001529     -0.002092
      7.40028     -9.62583    -14.97239        -0.004656     -0.000778     -0.000911
      7.40028     -9.62583    -18.49613        -0.004616      0.000427     -0.000884
     -0.75961     -1.37512     -2.64632         0.000732     -0.001098      0.000982
     -0.75961     -1.37512     -6.17006         0.003735     -0.000237      0.001974
     -0.75961     -1.37512     -9.69380         0.005901     -0.000869      0.000210
     -0.75961     -1.37512    -13.21755         0.006855     -0.000916      0.000799
     -0.75961     -1.37512    -16.74129         0.005040      0.000537      0.002786
      5.88105     -1.37512     -9.69380         0.006464      0.011893      0.004263
      5.88105     -6.87559    -13.21755         0.000732      0.001098      0.000982
      5.88105     -6.87559    -16.74129         0.003735      0.000237      0.001974
     -0.75961     -6.87559     -9.69380         0.005901      0.000869      0.000210
     -0.75961     -6.87559    -13.21755         0.006855      0.000916      0.000799
      5.88105     -6.87559     -6.17006         0.005040     -0.000537      0.002786
      5.88105     -6.87559     -9.69380         0.006464     -0.011893      0.004263
 -----------------------------------------------------------------------------------
    total drift:                                0.000021      0.000042     -0.001033
```

## Frequencies at the wave vectors that the supercell holds, in THz

(0.333, 0.000, 0.000): 0.66 0.90 1.03 1.84 2.04 2.06 2.07 2.19 2.45 2.46 3.40 3.40 4.22 4.32 6.08 7.24 11.91 12.31 14.99 15.53 15.71 15.82 17.67 17.72

(0.000, 0.500, 0.000): 0.80 0.80 0.81 0.81 1.80 1.80 1.92 1.92 2.10 2.10 4.01 4.01 4.45 4.45 8.15 8.15 10.99 10.99 14.52 14.52 16.74 16.74 17.45 17.45

(−0.333, 0.500, 0.000): 0.85 0.85 1.37 1.37 2.05 2.05 2.41 2.41 2.48 2.48 4.25 4.25 4.44 4.44 7.00 7.00 12.15 12.15 15.11 15.11 15.68 15.68 17.70 17.70

(0.167, 0.250, 0.500): 1.10 1.10 1.33 1.33 1.71 1.71 2.11 2.11 2.80 2.80 2.92 2.92 5.14 5.14 6.34 6.34 12.77 12.77 13.25 13.25 17.25 17.25 17.81 17.81

(0.500, −0.250, 0.500): 1.39 1.39 1.64 1.64 2.28 2.28 2.41 2.41 2.65 2.65 2.69 2.69 5.10 5.10 6.17 6.17 13.53 13.53 13.95 13.95 16.56 16.56 16.89 16.89

Further known sources of error: the electrons' incomplete convergence; the phonons' missing dipole–dipole term.
